# A shear to the peak of the stress for S41: Zr5Se4Xe12N24Cl12

Its self-consistent runs, the preliminary ones and those for corrections included. Energies and band edges depend on the cutoff and k-points, and different programs and functionals share no zero. A gap that is reported also takes in k-points off these meshes
| Program | Functional | Cutoff (eV) | Cell | Å³/atom | k-points | Energy (eV) | Band edges on its mesh (eV) | Pressure (GPa) | Largest force (eV/Å) |
| --- | --- | --- | --- | --- | --- | --- | --- | --- | --- |
| Our DFT code | r2scan+rvv10 | 500 | Zr5N24Xe12Se4Cl12 | 31.596 | 6 | −130077.03148 | 0.2071 2.3525 | −0.000 | 0.0001 |
| Our DFT code | r2scan+rvv10 | 500 | Zr5N24Xe12Se4Cl12 | 31.596 | 18 | −130077.03151 | 0.2247 2.3520 | −0.000 | 0.0002 |
| Our DFT code | r2scan+rvv10 | 500 | Zr5N24Xe12Se4Cl12 | 31.596 | 7 | −130077.03037 | 0.2142 2.3794 | 0.002 | 0.0003 |
| Our DFT code | r2scan+rvv10 | 500 | Zr5N24Xe12Se4Cl12 | 31.912 | 7 | −130077.02230 | 0.1450 2.3219 | −0.074 | 0.0002 |
| Our DFT code | r2scan+rvv10 | 500 | Zr5N24Xe12Se4Cl12 | 31.912 | 7 | −130077.02502 | 0.1348 2.3021 | −0.053 | 0.0005 |
| Our DFT code | r2scan+rvv10 | 500 | Zr5N24Xe12Se4Cl12 | 31.912 | 7 | −130077.02631 | 0.1337 2.3035 | −0.041 | 0.0004 |
| Our DFT code | r2scan+rvv10 | 500 | Zr5N24Xe12Se4Cl12 | 31.596 | 7 | −130077.02796 | 0.2153 2.3796 | 0.012 | 0.0004 |
| Our DFT code | r2scan+rvv10 | 500 | Zr5N24Xe12Se4Cl12 | 31.596 | 7 | −130077.02963 | 0.2137 2.3793 | 0.003 | 0.0008 |
| Our DFT code | r2scan+rvv10 | 500 | Zr5N24Xe12Se4Cl12 | 31.596 | 7 | −130077.03059 | 0.2149 2.3807 | 0.000 | 0.0012 |
| Our DFT code | r2scan+rvv10 | 500 | Zr5N24Xe12Se4Cl12 | 31.596 | 7 | −130077.01717 | 0.2324 2.3861 | 0.003 | 0.0002 |
| Our DFT code | r2scan+rvv10 | 500 | Zr5N24Xe12Se4Cl12 | 31.624 | 7 | −130077.01795 | 0.2257 2.3799 | −0.001 | 0.0003 |
| Our DFT code | r2scan+rvv10 | 500 | Zr5N24Xe12Se4Cl12 | 31.661 | 7 | −130077.02135 | 0.2069 2.3676 | −0.012 | 0.0002 |
| Our DFT code | r2scan+rvv10 | 500 | Zr5N24Xe12Se4Cl12 | 31.680 | 7 | −130077.02367 | 0.1998 2.3658 | −0.018 | 0.0012 |
| Our DFT code | r2scan+rvv10 | 500 | Zr5N24Xe12Se4Cl12 | 31.492 | 7 | −130077.02482 | 0.2459 2.4116 | 0.009 | 0.0007 |
| Our DFT code | r2scan+rvv10 | 500 | Zr5N24Xe12Se4Cl12 | 31.552 | 7 | −130077.02529 | 0.2307 2.3949 | 0.000 | 0.0004 |
| Our DFT code | r2scan+rvv10 | 500 | Zr5N24Xe12Se4Cl12 | 31.555 | 7 | −130077.02529 | 0.2298 2.3945 | −0.000 | 0.0011 |
| Our DFT code | r2scan+rvv10 | 500 | Zr5N24Xe12Se4Cl12 | 31.596 | 7 | −130077.02791 | 0.2208 2.3826 | 0.001 | 0.0004 |
| Our DFT code | r2scan+rvv10 | 500 | Zr5N24Xe12Se4Cl12 | 31.596 | 7 | −130077.02331 | 0.2266 2.3843 | 0.002 | 0.0009 |
| Our DFT code | r2scan+rvv10 | 500 | Zr5N24Xe12Se4Cl12 | 31.616 | 7 | −130077.02348 | 0.2214 2.3790 | −0.001 | 0.0002 |
| Our DFT code | r2scan+rvv10 | 500 | Zr5N24Xe12Se4Cl12 | 31.611 | 7 | −130077.02353 | 0.2222 2.3801 | −0.001 | 0.0002 |
| Our DFT code | r2scan+rvv10 | 500 | Zr5N24Xe12Se4Cl12 | 31.601 | 7 | −130077.02364 | 0.2272 2.3848 | 0.002 | 0.0010 |
| Our DFT code | r2scan+rvv10 | 500 | Zr5N24Xe12Se4Cl12 | 31.558 | 7 | −130077.02584 | 0.2272 2.3912 | 0.003 | 0.0002 |
| Our DFT code | r2scan+rvv10 | 500 | Zr5N24Xe12Se4Cl12 | 31.515 | 7 | −130077.02624 | 0.2376 2.4060 | 0.007 | 0.0006 |
| Our DFT code | r2scan+rvv10 | 500 | Zr5N24Xe12Se4Cl12 | 31.557 | 7 | −130077.02714 | 0.2252 2.3909 | −0.000 | 0.0007 |
| Our DFT code | r2scan+rvv10 | 500 | Zr5N24Xe12Se4Cl12 | 31.556 | 7 | −130077.02718 | 0.2253 2.3913 | −0.000 | 0.0007 |
| Our DFT code | r2scan+rvv10 | 500 | Zr5N24Xe12Se4Cl12 | 31.596 | 7 | −130077.02948 | 0.2178 2.3816 | 0.001 | 0.0001 |
| Our DFT code | r2scan+rvv10 | 500 | Zr5N24Xe12Se4Cl12 | 31.596 | 7 | −130077.02581 | 0.2237 2.3834 | 0.002 | 0.0001 |
| Our DFT code | r2scan+rvv10 | 500 | Zr5N24Xe12Se4Cl12 | 31.611 | 7 | −130077.02586 | 0.2198 2.3794 | −0.000 | 0.0003 |
